# Searches of neighbouring compositions: NaTi3Al3Br4Cl18

DFT here is VASP in r²SCAN+rVV10. “The potential” is a learned interatomic potential.

NaTi2Al2Br3Cl12, as DFT relaxed it:
P1; a 7.078, b 7.138, c 12.287, α 86.2, β 75.8, γ 83.1
Na 0.301 0.635 0.141
Ti 0.518 0.671 0.550
Ti 0.829 0.081 0.762
Al 0.115 0.089 0.204
Al 0.789 0.465 0.096
Br 0.516 0.975 0.469
Br 0.020 0.328 0.745
Br 0.423 0.695 0.744
Cl 0.081 0.501 0.011
Cl 0.802 0.508 0.498
Cl 0.274 0.000 0.042
Cl 0.600 0.430 0.991
Cl 0.956 0.894 0.624
Cl 0.312 0.520 0.495
Cl 0.650 0.673 0.213
Cl 0.534 0.186 0.751
Cl 0.079 0.849 0.315
Cl 0.227 0.306 0.270
Cl 0.823 0.925 0.922
Cl 0.803 0.189 0.196
Na has 6 Cl at 2.76–2.87 Å; Ti has 4 Br/Cl at 2.17–2.33 Å; Al has 4 Cl at 2.11–2.26 Å.

The relaxation of NaTi2Al2Br3Cl12 on the coarser k-mesh, printed by the script:
step   energy/eV  volume/Å³  force/(eV/Å)  pressure/GPa  cycles
   1   -190.0087    597.192        0.1455         0.392      12
   2  -190.00293    609.215        0.1403          0.22      14
   3  -190.01728    597.076        0.0078          0.07      11

VASP's OSZICAR for NaTi2Al2Br3Cl12, on the final 4×4×2 k-mesh:
       N       E                     dE             d eps       ncg     rms          rms(c)
DAV:   1    -0.190170296185E+03   -0.19017E+03   -0.34085E+00  5936   0.153E+01    0.405E+00
DAV:   2    -0.190114027439E+03    0.56269E-01   -0.53080E-01  6944   0.119E+01    0.320E+00
DAV:   3    -0.190017544543E+03    0.96483E-01   -0.13562E-01  7072   0.711E+00    0.200E+00
DAV:   4    -0.190018604744E+03   -0.10602E-02   -0.40171E-02  6784   0.152E+00    0.313E-01
DAV:   5    -0.190018387608E+03    0.21714E-03   -0.94357E-03  6936   0.112E+00    0.251E-01
DAV:   6    -0.190017399013E+03    0.98859E-03   -0.14476E-03  7144   0.543E-01    0.139E-01
DAV:   7    -0.190017379664E+03    0.19350E-04   -0.52264E-04  6152   0.846E-02    0.558E-02
DAV:   8    -0.190017374915E+03    0.47481E-05   -0.43977E-05  5424   0.366E-02
   1 F= -.19001737E+03 E0= -.19001737E+03  d E =-.108357E-23

NaTi2Al2Br2Cl13, as DFT relaxed it:
P1; a 7.037, b 7.071, c 12.227, α 80.7, β 86.3, γ 85.4
Na 0.251 0.810 0.330
Ti 0.567 0.061 0.940
Ti 0.980 0.565 0.766
Al 0.076 0.279 0.297
Al 0.700 0.621 0.400
Br 0.521 0.196 0.757
Br 0.524 0.296 0.055
Cl 0.286 0.157 0.410
Cl 0.858 0.935 0.955
Cl 0.801 0.310 0.401
Cl 0.449 0.600 0.506
Cl 0.037 0.434 0.935
Cl 0.121 0.557 0.211
Cl 0.682 0.670 0.757
Cl 0.035 0.341 0.663
Cl 0.028 0.081 0.191
Cl 0.913 0.765 0.463
Cl 0.164 0.800 0.715
Cl 0.363 0.844 0.990
Cl 0.621 0.743 0.238
Na has 6 Cl at 2.73–2.82 Å; Ti has 4 Br/Cl at 2.17–2.33 Å; Al has 4 Cl at 2.11–2.26 Å.

The relaxation of NaTi2Al2Br2Cl13 on the coarser k-mesh, printed by the script:
step   energy/eV  volume/Å³  force/(eV/Å)  pressure/GPa  cycles
   1  -183.29053    597.808        0.1441         0.408      14
   2  -183.28511    609.841        0.1404         0.242      15
   3  -183.29944    597.663        0.0103         0.065      11

VASP's OSZICAR for NaTi2Al2Br2Cl13, on the final 4×4×2 k-mesh:
       N       E                     dE             d eps       ncg     rms          rms(c)
DAV:   1    -0.184669254365E+03   -0.18467E+03   -0.47536E+00  6640   0.306E+01    0.680E+00
DAV:   2    -0.183617306272E+03    0.10519E+01   -0.30187E+00  7056   0.239E+01    0.502E+00
DAV:   3    -0.183307206389E+03    0.31010E+00   -0.56369E-01  7032   0.138E+01    0.220E+00
DAV:   4    -0.183303957154E+03    0.32492E-02   -0.14191E-01  7040   0.384E+00    0.828E-01
DAV:   5    -0.183301122795E+03    0.28344E-02   -0.35064E-02  6728   0.149E+00    0.353E-01
DAV:   6    -0.183299816585E+03    0.13062E-02   -0.50972E-03  6976   0.762E-01    0.255E-01
DAV:   7    -0.183299932772E+03   -0.11619E-03   -0.17408E-03  6760   0.314E-01    0.149E-01
DAV:   8    -0.183299522733E+03    0.41004E-03   -0.59335E-04  6520   0.384E-01    0.385E-02
DAV:   9    -0.183299495260E+03    0.27473E-04   -0.17143E-04  6288   0.117E-01    0.321E-02
DAV:  10    -0.183299471596E+03    0.23665E-04   -0.66796E-05  5736   0.102E-01    0.297E-02
DAV:  11    -0.183299464988E+03    0.66080E-05   -0.12268E-04  6192   0.560E-02    0.127E-02
DAV:  12    -0.183299462493E+03    0.24948E-05   -0.60808E-06  2848   0.212E-02
   1 F= -.18329946E+03 E0= -.18329946E+03  d E =-.735907E-40

The lowest states of the two searches for NaTi2Al2Br3Cl12, in the potential:
group  atoms  Å³/atom  meV/atom
P1        20    29.86       0.0
P1        40    29.90       0.3
P1        40    29.84       0.4
P1        20    29.91       0.5
P1        40    29.96       0.6
P1        40    29.93       0.6
P1        40    30.01       0.7
P1        40    29.96       0.8
P1        40    29.99       0.9
P1        40    30.05       1.0
P1        40    30.01       1.1
P1        40    30.02       1.2

The lowest of them:
P1; a 7.075, b 7.159, c 12.257, α 85.9, β 75.8, γ 83.2
Na 0.300 0.636 0.141
Ti 0.517 0.671 0.550
Ti 0.829 0.081 0.761
Al 0.115 0.089 0.205
Al 0.790 0.464 0.095
Br 0.516 0.974 0.470
Br 0.018 0.328 0.744
Br 0.421 0.691 0.744
Cl 0.081 0.502 0.010
Cl 0.803 0.513 0.500
Cl 0.274 0.003 0.044
Cl 0.600 0.431 0.991
Cl 0.957 0.894 0.625
Cl 0.312 0.520 0.494
Cl 0.653 0.669 0.213
Cl 0.534 0.183 0.750
Cl 0.078 0.849 0.316
Cl 0.224 0.306 0.272
Cl 0.824 0.928 0.922
Cl 0.805 0.189 0.195
Na has 6 Cl at 2.77–2.88 Å; Ti has 4 Br/Cl at 2.17–2.32 Å; Al has 4 Cl at 2.11–2.25 Å.

The lowest of them:
P1; a 6.674, b 10.914, c 17.872, α 106.1, β 95.4, γ 99.8
Na 0.416 0.223 0.359
Na 0.616 0.669 0.389
Ti 0.969 0.781 0.623
Ti 0.900 0.405 0.039
Ti 0.467 0.281 0.622
Ti 0.399 0.906 0.040
Al 0.837 0.565 0.736
Al 0.031 0.621 0.926
Al 0.109 0.451 0.337
Al 0.334 0.066 0.736
Al 0.531 0.121 0.925
Al 0.837 0.957 0.346
Br 0.743 0.417 0.151
Br 0.235 0.446 0.100
Br 0.118 0.768 0.509
Br 0.248 0.923 0.154
Br 0.736 0.945 0.099
Br 0.741 0.757 0.253
Cl 0.709 0.581 0.852
Cl 0.840 0.779 0.749
Cl 0.158 0.605 0.808
Cl 0.053 0.840 0.955
Cl 0.525 0.908 0.911
Cl 0.312 0.845 0.705
Cl 0.646 0.743 0.567
Cl 0.799 0.448 0.363
Cl 0.626 0.264 0.518
Cl 0.502 0.511 0.665
Cl 0.984 0.564 0.620
Cl 0.309 0.459 0.442
Cl 0.381 0.123 0.039
Cl 0.222 0.624 0.308
Cl 0.147 0.281 0.250
Cl 0.367 0.676 0.995
Cl 0.207 0.081 0.852
Cl 0.338 0.280 0.748
Cl 0.656 0.105 0.807
Cl 0.553 0.339 0.954
Cl 0.027 0.408 0.911
Cl 0.814 0.345 0.705
Cl 0.155 0.250 0.563
Cl 0.708 0.939 0.448
Cl 0.998 0.011 0.666
Cl 0.479 0.064 0.620
Cl 0.166 0.007 0.374
Cl 0.882 0.622 0.039
Cl 0.724 0.103 0.306
Cl 0.867 0.174 0.993
Na has 6 Br/Cl at 2.72–3.22 Å; Ti has 6 Br/Cl at 2.16–2.54 Å; Al has 4 or 6 Br/Cl at 2.13–2.37 Å.

The lowest states of the two searches for NaTi3Al2Br3Cl16, in the potential:
group  atoms  Å³/atom  meV/atom
P1        50    29.36       0.0
P1        50    29.72       0.1
P1        50    29.73       0.2
P1        50    29.75       0.2
P1        50    29.44       0.3
P1        50    29.80       0.3
P1        50    29.19       2.9
P1        50    29.12       2.9
P1        50    28.20       3.0
P1        50    29.16       3.0
P1        50    29.16       3.0
P1        50    29.13       3.0

The lowest of them:
P1; a 6.269, b 11.455, c 21.230, α 74.6, β 87.2, γ 88.0
Na 0.335 0.421 0.795
Na 0.357 0.898 0.806
Ti 0.634 0.729 0.036
Ti 0.393 0.401 0.262
Ti 0.912 0.310 0.489
Ti 0.505 0.210 0.011
Ti 0.071 0.933 0.236
Ti 0.912 0.814 0.491
Al 0.685 0.468 0.594
Al 0.959 0.132 0.783
Al 0.702 0.966 0.600
Al 0.917 0.622 0.820
Br 0.808 0.170 0.072
Br 0.254 0.790 0.314
Br 0.208 0.683 0.507
Br 0.310 0.359 0.045
Br 0.841 0.557 0.040
Br 0.355 0.734 0.967
Cl 0.507 0.722 0.134
Cl 0.557 0.512 0.312
Cl 0.576 0.438 0.504
Cl 0.480 0.383 0.671
Cl 0.081 0.632 0.728
Cl 0.054 0.474 0.890
Cl 0.275 0.087 0.196
Cl 0.733 0.744 0.423
Cl 0.711 0.654 0.591
Cl 0.629 0.089 0.793
Cl 0.320 0.047 0.029
Cl 0.119 0.499 0.213
Cl 0.053 0.465 0.420
Cl 0.998 0.384 0.588
Cl 0.973 0.325 0.759
Cl 0.593 0.273 0.907
Cl 0.992 0.850 0.160
Cl 0.575 0.934 0.512
Cl 0.540 0.865 0.684
Cl 0.283 0.237 0.332
Cl 0.189 0.188 0.510
Cl 0.115 0.062 0.708
Cl 0.125 0.061 0.871
Cl 0.617 0.349 0.193
Cl 0.738 0.232 0.425
Cl 0.692 0.156 0.591
Cl 0.578 0.604 0.817
Cl 0.779 0.995 0.278
Cl 0.052 0.973 0.424
Cl 0.018 0.889 0.588
Cl 0.957 0.788 0.846
Cl 0.827 0.887 0.999
Na has 6 Br/Cl at 2.77–3.43 Å; Ti has 4 or 5 Br/Cl at 2.16–2.58 Å; Al has 4 Cl at 2.09–2.18 Å.

The lowest states of the two searches for Na2Ti3Al3Br4Cl19, in the potential:
group  atoms  Å³/atom  meV/atom
P1        62    28.82       0.0
P1        62    28.91       0.1
P1        62    28.89       0.1
P1        31    28.95       0.1
P1        31    28.87       0.2
P1        62    28.70       0.4
P1        62    28.57       2.1
P1        62    28.66       3.1
P1        62    28.48       3.1
P1        62    28.61       3.3
P1        62    28.72       3.4
P1        62    28.67       3.4

The lowest of them:
P1; a 6.487, b 14.426, c 19.260, α 87.4, β 83.1, γ 88.1
Na 0.635 0.844 0.764
Na 0.796 0.809 0.556
Na 0.632 0.844 0.264
Na 0.797 0.809 0.056
Ti 0.817 0.303 0.616
Ti 0.319 0.701 0.911
Ti 0.697 0.060 0.886
Ti 0.817 0.303 0.116
Ti 0.318 0.701 0.411
Ti 0.698 0.059 0.386
Al 0.158 0.942 0.636
Al 0.535 0.433 0.870
Al 0.346 0.593 0.713
Al 0.158 0.943 0.136
Al 0.535 0.433 0.370
Al 0.345 0.594 0.213
Br 0.993 0.322 0.712
Br 0.727 0.448 0.569
Br 0.520 0.096 0.992
Br 0.984 0.150 0.867
Br 0.994 0.322 0.212
Br 0.728 0.448 0.069
Br 0.519 0.097 0.491
Br 0.987 0.147 0.367
Cl 0.281 0.845 0.865
Cl 0.150 0.646 0.802
Cl 0.989 0.685 0.963
Cl 0.630 0.674 0.848
Cl 0.534 0.228 0.648
Cl 0.017 0.229 0.538
Cl 0.332 0.523 0.938
Cl 0.440 0.732 0.509
Cl 0.786 0.910 0.891
Cl 0.417 0.300 0.888
Cl 0.041 0.054 0.696
Cl 0.596 0.680 0.675
Cl 0.482 0.462 0.756
Cl 0.167 0.558 0.636
Cl 0.850 0.447 0.876
Cl 0.081 0.950 0.532
Cl 0.014 0.816 0.680
Cl 0.505 0.075 0.801
Cl 0.491 0.925 0.640
Cl 0.279 0.845 0.366
Cl 0.149 0.647 0.302
Cl 0.988 0.684 0.463
Cl 0.629 0.674 0.347
Cl 0.535 0.228 0.149
Cl 0.018 0.230 0.038
Cl 0.331 0.523 0.437
Cl 0.441 0.734 0.009
Cl 0.784 0.909 0.392
Cl 0.418 0.299 0.386
Cl 0.043 0.056 0.195
Cl 0.596 0.681 0.175
Cl 0.481 0.462 0.256
Cl 0.167 0.560 0.136
Cl 0.850 0.448 0.375
Cl 0.081 0.950 0.031
Cl 0.013 0.817 0.181
Cl 0.509 0.073 0.300
Cl 0.490 0.925 0.140
Na has 6 Cl at 2.76–3.08 Å; Ti has 4 or 6 Br/Cl at 2.17–2.64 Å; Al has 4 Cl at 2.08–2.28 Å.

The lowest states of the two searches for NaTi3Al2Br4Cl15, in the potential:
group  atoms  Å³/atom  meV/atom
P1        50    30.45       0.0
P1        25    30.54       0.1
P1        25    30.48       0.2
P1        50    30.47       0.2
P1        50    30.47       0.2
P1        50    30.48       0.2
P1        25    28.51       4.0
P1        50    28.58       4.5
P1        25    28.68       5.3
P1        25    28.54       5.4
P1        50    28.73       5.6
P1        50    28.64       5.8

The lowest of them:
P1; a 6.671, b 12.210, c 19.467, α 103.4, β 90.2, γ 98.9
Na 0.718 0.256 0.229
Na 0.224 0.756 0.233
Ti 0.475 0.446 0.500
Ti 0.104 0.744 0.697
Ti 0.756 0.695 0.904
Ti 0.952 0.938 0.505
Ti 0.618 0.252 0.697
Ti 0.248 0.194 0.903
Al 0.925 0.489 0.099
Al 0.682 0.589 0.272
Al 0.418 0.986 0.099
Al 0.173 0.090 0.270
Br 0.310 0.839 0.794
Br 0.276 0.272 0.498
Br 0.811 0.344 0.798
Br 0.783 0.046 0.448
Br 0.313 0.320 0.702
Br 0.242 0.899 0.445
Br 0.553 0.058 0.691
Br 0.551 0.125 0.900
Cl 0.658 0.121 0.096
Cl 0.986 0.620 0.311
Cl 0.257 0.769 0.602
Cl 0.613 0.679 0.002
Cl 0.176 0.085 0.155
Cl 0.543 0.541 0.608
Cl 0.556 0.600 0.815
Cl 0.788 0.405 0.001
Cl 0.021 0.229 0.314
Cl 0.306 0.543 0.447
Cl 0.820 0.812 0.703
Cl 0.809 0.874 0.900
Cl 0.004 0.384 0.164
Cl 0.510 0.430 0.277
Cl 0.756 0.420 0.447
Cl 0.045 0.564 0.696
Cl 0.039 0.629 0.897
Cl 0.168 0.623 0.098
Cl 0.477 0.125 0.310
Cl 0.782 0.284 0.605
Cl 0.093 0.170 0.997
Cl 0.684 0.586 0.156
Cl 0.750 0.781 0.507
Cl 0.043 0.036 0.611
Cl 0.061 0.099 0.810
Cl 0.281 0.897 0.002
Cl 0.534 0.729 0.316
Cl 0.303 0.374 0.904
Cl 0.502 0.887 0.167
Cl 0.008 0.930 0.276
Na has 5 Cl at 2.71–2.82 Å; Ti has 4 Br/Cl at 2.16–2.32 Å; Al has 4 Cl at 2.07–2.29 Å.

The lowest states of the two searches for NaTi2Al2Br2Cl13, in the potential:
group  atoms  Å³/atom  meV/atom
P1        20    29.89       0.0
P1        40    29.97       0.2
P1        40    29.99       0.4
P1        40    30.04       0.6
P1        40    30.05       0.8
P1        40    30.15       0.9
P1        20    29.41       6.9
P1        20    29.36       7.4
P1        20    29.43       7.4
P1        20    29.41       7.6
P1        40    29.44       7.7
P1        40    29.43       7.8

The lowest of them:
P1; a 7.033, b 7.073, c 12.231, α 80.8, β 86.3, γ 85.5
Na 0.251 0.809 0.329
Ti 0.568 0.062 0.939
Ti 0.981 0.564 0.768
Al 0.073 0.279 0.297
Al 0.699 0.621 0.401
Br 0.523 0.192 0.756
Br 0.521 0.301 0.049
Cl 0.284 0.159 0.408
Cl 0.860 0.940 0.955
Cl 0.801 0.311 0.402
Cl 0.449 0.601 0.506
Cl 0.033 0.438 0.937
Cl 0.120 0.555 0.210
Cl 0.683 0.668 0.756
Cl 0.040 0.339 0.666
Cl 0.023 0.081 0.192
Cl 0.913 0.762 0.464
Cl 0.166 0.798 0.716
Cl 0.366 0.844 0.990
Cl 0.622 0.740 0.239
Na has 6 Cl at 2.73–2.83 Å; Ti has 4 Br/Cl at 2.16–2.32 Å; Al has 4 Cl at 2.10–2.26 Å.
